# The study of a defect for S57: K12Mg4Zn3Sn5F36

Its self-consistent runs, the preliminary ones and those for corrections included. Energies and band edges depend on the cutoff and k-points, and different programs and functionals share no zero. A gap that is reported also takes in k-points off these meshes
| Program | Functional | Cutoff (eV) | Cell | Å³/atom | k-points | Energy (eV) | Band edges on its mesh (eV) | Pressure (GPa) | Largest force (eV/Å) |
| --- | --- | --- | --- | --- | --- | --- | --- | --- | --- |
| Our DFT code | r2scan+rvv10 | 500 | K12Mg4Zn3Sn5F36 | 14.507 | 7 | −95576.10007 | 4.8708 8.9529 | 0.003 | 0.1069 |
| Our DFT code | r2scan+rvv10 | 500 | K12Mg4Zn3Sn5F36 | 14.534 | 7 | −95576.10667 | 4.8780 8.9600 | 0.008 | 0.0085 |
| Our DFT code | r2scan+rvv10 | 500 | K12Mg4Zn3Sn5F36 | 14.534 | 31 | −95576.10666 | 4.8799 8.9153 | 0.008 | 0.0085 |
| Our DFT code | r2scan (the frozen core as stored) | 500 | K12Mg4Zn3Sn5F36 | 14.534 | 7 | −95611.55738 | 4.8888 9.0302 | 1.074 | 0.0146 |
| Our DFT code | r2scan (the frozen core as stored) | 500 | K12Mg4Zn3Sn5F36 | 14.534 | 31 | −95611.55737 | 4.8909 8.9865 | 1.074 | 0.0146 |
| Our DFT code | r2scan (the frozen core as stored) | 500 | K12Mg4Zn3Sn5F36 | 14.534 | 31 | −95611.55737 | 4.8909 8.9865 |  |  |
| Our DFT code | hse06 (the frozen core as stored) | 500 | K12Mg4Zn3Sn5F36 | 14.534 | 4 | −95418.23171 | 4.4372 9.2930 |  |  |
| Our DFT code | r2scan (the frozen core as stored) | 500 | K12Mg4Zn3Sn5F36 | 14.534 | 14 | −95611.55756 | 4.8899 8.9872 | 1.074 | 0.0146 |
| VASP | r2scan | 420 | K12Mg4Zn3Sn5F36 | 14.534 | 14 | −529.40642 |  | −2.505 | 0.1749 |
| VASP | r2scan+rvv10 | 420 | K12Mg4Zn3Sn5F36 | 14.534 | 14 | −514.34789 |  | −3.535 | 0.1914 |
| Our DFT code | r2scan | 500 | K12Mg4Zn3Sn5F36 | 14.534 | 7 | −95611.56132 | 4.8922 9.0320 | 1.079 | 0.0172 |
| Our DFT code | r2scan | 500 | K12Mg4Zn3Sn5F36 | 14.534 | 31 | −95611.56131 | 4.8943 8.9884 | 1.079 | 0.0172 |
| Our DFT code | r2scan | 500 | K12Mg4Zn3Sn5F36 | 14.534 | 7 | −95611.56132 | 4.8922 9.0320 |  |  |
| VASP | r2scan+rvv10 | 420 | K1 | 76.265 | 35 | −5.71510 |  | −0.081 | 0.0000 |
| VASP | r2scan+rvv10 | 420 | Mg2 | 22.578 | 105 | −8.04282 |  | −0.419 | 0.0000 |
| VASP | r2scan+rvv10 (spin) | 420 | O2 | 764.940 | 1 | −11.34130 |  | −0.025 | 1.5171 |
| VASP | r2scan+rvv10 | 420 | Sn2 | 35.394 | 35 | −48.67531 |  | −0.594 | 0.0000 |
| VASP | r2scan+rvv10 | 420 | Zn2 | 14.347 | 150 | −17.13515 |  | −1.587 | 0.0000 |
| Our DFT code | r2scan+rvv10 (spin) | 500 | K1Mg1F3 | 12.656 | 14 | −5905.20532 | 2.2279 10.4235 | −1.300 | 0.0000 |
| Our DFT code | r2scan+rvv10 | 500 | K1Mg1F3 | 12.480 | 10 | −5905.20964 | 2.2949 10.6667 | −0.216 | 0.0000 |
| Our DFT code | r2scan+rvv10 | 500 | K1Mg1F3 | 12.480 | 40 | −5905.20959 | 2.3605 10.6667 | −0.215 | 0.0000 |
| Our DFT code | r2scan+rvv10 (spin) | 500 | K8Sn8F24 | 18.954 | 10 | −80091.99055 | 3.5614 7.3272 | −1.329 | 0.1664 |
| Our DFT code | r2scan+rvv10 | 500 | K8Sn8F24 | 17.903 | 7 | −80092.18978 | 4.2463 7.8326 | −0.023 | 0.0352 |
| Our DFT code | r2scan+rvv10 | 500 | K8Sn8F24 | 17.903 | 31 | −80092.18969 | 4.2463 7.8064 | −0.023 | 0.0352 |
| Our DFT code | r2scan+rvv10 (spin) | 500 | K1Zn1F3 | 13.207 | 14 | −7300.04960 | 3.8248 8.4154 | −0.925 | 0.0000 |
| Our DFT code | r2scan+rvv10 | 500 | K1Zn1F3 | 13.065 | 10 | −7300.05156 | 3.7773 8.6137 | 0.005 | 0.0000 |
| Our DFT code | r2scan+rvv10 | 500 | K1Zn1F3 | 13.065 | 35 | −7300.05165 | 3.9230 8.6137 | 0.005 | 0.0000 |
| Our DFT code | r2scan+rvv10 (spin) | 500 | Sn2O4 | 12.091 | 24 | −14347.62643 | 8.8594 10.6065 | −1.391 | 0.0435 |
| Our DFT code | r2scan+rvv10 | 500 | Sn2O4 | 12.001 | 15 | −14347.62801 | 8.9726 10.7883 | −0.029 | 0.0002 |
| Our DFT code | r2scan+rvv10 | 500 | Sn2O4 | 12.001 | 64 | −14347.62949 | 8.9719 10.7881 | −0.003 | 0.0011 |
| Our DFT code | r2scan+rvv10 (spin) | 500 | K4Zn3F10 | 14.042 | 10 | −24254.34215 | 3.3307 8.2058 | −0.976 | 0.0172 |
| Our DFT code | r2scan+rvv10 | 500 | K4Zn3F10 | 13.850 | 6 | −24254.35258 | 3.4740 8.4353 | −0.017 | 0.0044 |
| Our DFT code | r2scan+rvv10 | 500 | K4Zn3F10 | 13.850 | 30 | −24254.35260 | 3.5944 8.4353 | −0.016 | 0.0044 |
| Our DFT code | r2scan+rvv10 (spin) | 500 | K3Zn2F7 | 14.397 | 12 | −16954.29051 | 3.2815 8.1418 | −0.991 | 0.0119 |
| Our DFT code | r2scan+rvv10 | 500 | K3Zn2F7 | 14.177 | 10 | −16954.29897 | 3.3836 8.3803 | −0.012 | 0.0052 |
| Our DFT code | r2scan+rvv10 | 500 | K3Zn2F7 | 14.177 | 30 | −16954.29894 | 3.4272 8.3803 | −0.011 | 0.0053 |
| Our DFT code | r2scan+rvv10 (spin) | 500 | F16K8O4Sn4 | 15.407 | 10 | −51737.08291 | 3.5371 7.9495 | −1.460 | 0.0933 |
| Our DFT code | r2scan+rvv10 | 500 | F16K8O4Sn4 | 15.044 | 8 | −51737.15794 | 3.7758 8.2944 | −0.159 | 0.0359 |
| Our DFT code | r2scan+rvv10 | 500 | F16K8O4Sn4 | 15.044 | 24 | −51737.15789 | 3.7758 8.2944 | −0.158 | 0.0359 |

Its other runs
| Program | Run | Functional | Cutoff or basis | Atoms | k-mesh | Charge | Energy (eV) | Levels round the gap (eV) |
| --- | --- | --- | --- | --- | --- | --- | --- | --- |
| VASP | supercell | pbesol | 420 eV | 120 | one point |  | −563.53874 | −0.552 −0.507 3.086 3.210 |
| VASP | supercell | pbesol | 420 eV | 120 | one point | -1 | −563.24389 | −0.142 0.374 3.073 3.228 |
| VASP | supercell | pbesol | 420 eV | 120 | one point | -1 | −564.02965 | −0.319 −0.231 3.094 3.313 |
| VASP | supercell | pbesol | 420 eV | 120 | one point | -1 | −562.79698 | 0.478 0.496 3.061 3.181 |
| VASP | supercell | pbesol | 420 eV | 120 | one point | +1 | −563.82688 | −0.274 −0.190 0.990 3.080 |
| VASP | supercell | pbesol | 420 eV | 120 | one point | +1 | −563.83124 | −0.285 −0.202 1.068 3.072 |
| VASP | supercell | pbesol | 420 eV | 120 | one point | +1 | −563.82799 | −0.275 −0.185 1.008 3.064 |
| VASP | supercell | pbesol | 420 eV | 120 | one point | +3 | −563.98232 | −0.294 −0.191 1.154 1.177 |
| VASP | supercell | pbesol | 420 eV | 120 | one point | +3 | −563.97716 | −0.293 −0.195 1.137 1.165 |
| VASP | supercell | pbesol | 420 eV | 120 | one point | +3 | −563.97683 | −0.292 −0.181 1.046 1.483 |
| VASP | supercell | pbesol | 420 eV | 120 | one point | -1 | −564.02932 | −0.326 −0.237 3.098 3.321 |
| VASP | supercell | pbesol | 420 eV | 120 | one point |  | −563.72854 | −0.487 −0.432 3.143 3.343; −0.466 −0.379 −0.112 3.149 |
| VASP | supercell | pbesol | 420 eV | 120 | one point |  | −563.72897 | −0.468 −0.417 3.142 3.347; −0.447 −0.365 −0.097 3.148 |
| VASP | supercell | pbesol | 420 eV | 120 | one point |  | −563.72879 | −0.491 −0.446 3.139 3.344; −0.468 −0.383 −0.131 3.146 |
| VASP | supercell | pbesol | 420 eV | 120 | one point | +2 | −563.46127 | −0.345 −0.327 1.062 3.076; −0.318 −0.224 −0.125 1.063 |
| VASP | supercell | pbesol | 420 eV | 120 | one point | +2 | −563.44456 | −0.472 −0.438 1.079 3.082; −0.399 −0.302 −0.262 1.080 |
| VASP | supercell | r2scan+rvv10 | 420 eV | 120 | one point |  | −1028.67969 | −0.330 −0.319 3.738 3.834 |
| VASP | supercell | r2scan+rvv10 | 420 eV | 120 | one point | -1 | −1028.30566 | −0.031 0.055 3.736 3.946 |
| VASP | supercell | r2scan+rvv10 | 420 eV | 120 | one point | +1 | −1028.74905 | 0.024 0.112 1.636 3.747 |
| VASP | supercell | r2scan+rvv10 | 420 eV | 120 | one point |  | −1028.35172 | −0.135 −0.069 3.776 3.981; −0.113 −0.014 0.446 3.781 |
| VASP | supercell | r2scan+rvv10 | 420 eV | 120 | one point | +2 | −1028.68368 | 0.007 0.063 1.638 3.769; 0.017 0.128 0.404 1.638 |
